# More states and competing phases in DFT: Cs3MgZnNiF9

DFT here is VASP in r²SCAN+rVV10.

Ni, as DFT relaxed it:
Fm-3m; a 3.466, b 3.466, c 3.466, α 90.0, β 90.0, γ 90.0
Ni 4a 0.000 0.000 0.000
Ni has 12 neighbours at 2.45 Å.

The relaxation of Ni on the coarser k-mesh, printed by the script:
step  energy/eV  volume/Å³  force/(eV/Å)  pressure/GPa  cycles
   1  -12.36947     10.504             0        -2.003      20
   2  -12.37053      10.41             0        -0.188      15

VASP's OSZICAR for Ni, on the final 16×16×16 k-mesh:
       N       E                     dE             d eps       ncg     rms          rms(c)
DAV:   1     0.178794713987E+03    0.17879E+03   -0.84975E+03 21400   0.296E+03
DAV:   2    -0.122602410160E+02   -0.19105E+03   -0.17824E+03 22240   0.743E+02
DAV:   3    -0.193180810171E+02   -0.70578E+01   -0.70383E+01 20496   0.136E+02
DAV:   4    -0.193673432474E+02   -0.49262E-01   -0.49259E-01 19128   0.617E+00
DAV:   5    -0.193683923757E+02   -0.10491E-02   -0.10491E-02 18232   0.875E-01
DAV:   6    -0.193684217541E+02   -0.29378E-04   -0.29378E-04 19936   0.164E-01    0.166E+01
DAV:   7    -0.120940562774E+02    0.72744E+01   -0.40299E+00 17376   0.176E+02    0.574E+00
DAV:   8    -0.123532607652E+02   -0.25920E+00   -0.18505E-01 21592   0.149E+01    0.372E+00
DAV:   9    -0.123674268396E+02   -0.14166E-01   -0.47601E-02 22544   0.725E+00    0.133E+00
DAV:  10    -0.123843653716E+02   -0.16939E-01   -0.28080E-02 19952   0.103E+01    0.795E-01
DAV:  11    -0.123830709843E+02    0.12944E-02   -0.18145E-03 24152   0.199E+00    0.352E-01
DAV:  12    -0.123835101204E+02   -0.43914E-03   -0.11467E-03 22000   0.257E+00    0.137E-01
DAV:  13    -0.123837471355E+02   -0.23702E-03   -0.31909E-04 23424   0.754E-01    0.579E-02
DAV:  14    -0.123837205350E+02    0.26600E-04   -0.15054E-05 24336   0.190E-01    0.235E-02
DAV:  15    -0.123837329004E+02   -0.12365E-04   -0.15783E-05 22464   0.216E-01    0.142E-02
DAV:  16    -0.123837410491E+02   -0.81487E-05   -0.63139E-07 20776   0.578E-02    0.113E-02
DAV:  17    -0.123837404258E+02    0.62327E-06   -0.21667E-06 20664   0.119E-01    0.507E-03
DAV:  18    -0.123837424491E+02   -0.20233E-05   -0.12119E-07 11352   0.287E-02    0.296E-03
DAV:  19    -0.123837427929E+02   -0.34379E-06   -0.47410E-08  8592   0.189E-02    0.147E-03
DAV:  20    -0.123837420536E+02    0.73930E-06   -0.24373E-08  8088   0.900E-03    0.402E-04
DAV:  21    -0.123837416610E+02    0.39258E-06   -0.16664E-08  8000   0.512E-03    0.316E-04
DAV:  22    -0.123837416344E+02    0.26614E-07   -0.14675E-08  7768   0.317E-03
   1 F= -.12383742E+02 E0= -.12381057E+02  d E =-.536853E-02  mag=     0.7718

CsMgF3, as DFT relaxed it:
R-3m; a 6.101, b 6.101, c 21.956, α 90.0, β 90.0, γ 120.0
Cs 6c 0.333 0.667 0.878
Cs 3a 0.000 0.000 0.000
Mg 6c 0.667 0.333 0.711
Mg 3b 0.667 0.333 0.833
F 18h 0.526 0.053 0.774
F 9e 0.500 0.500 0.000
Cs has 12 F at 3.05–3.20 Å; Mg has 6 F at 1.97–2.03 Å.

The relaxation of CsMgF3 on the coarser k-mesh, printed by the script:
step   energy/eV  volume/Å³  force/(eV/Å)  pressure/GPa  cycles
   1  -169.53708    241.405        0.0624         -1.24       8
   2   -169.5562    236.609        0.0631        -0.253      11
   3  -169.55741    235.948        0.0033        -0.085      17

VASP's OSZICAR for CsMgF3, on the final 5×5×3 k-mesh:
       N       E                     dE             d eps       ncg     rms          rms(c)
DAV:   1    -0.169580328769E+03   -0.16958E+03   -0.23459E+00  4568   0.117E+01    0.239E+00
DAV:   2    -0.169561376988E+03    0.18952E-01   -0.12082E-01  5224   0.367E+00    0.170E+00
DAV:   3    -0.169558155755E+03    0.32212E-02   -0.28260E-02  5104   0.116E+00    0.779E-01
DAV:   4    -0.169557887594E+03    0.26816E-03   -0.81222E-03  5008   0.101E+00    0.270E-01
DAV:   5    -0.169557516255E+03    0.37134E-03   -0.10800E-03  4976   0.290E-01    0.928E-02
DAV:   6    -0.169557463737E+03    0.52518E-04   -0.73170E-04  5176   0.238E-01    0.414E-02
DAV:   7    -0.169557459584E+03    0.41523E-05   -0.50812E-05  4888   0.794E-02    0.156E-02
DAV:   8    -0.169557459714E+03   -0.13004E-06   -0.60161E-06  2760   0.261E-02
   1 F= -.16955746E+03 E0= -.16955746E+03  d E =-.135820E-11

Cs7Zn4F15, as DFT relaxed it:
P21/c; a 7.823, b 10.834, c 11.504, α 90.0, β 93.2, γ 90.0
Cs 4e 0.997 0.680 0.527
Cs 4e 0.338 0.345 0.195
Cs 4e 0.832 0.996 0.668
Cs 2b 0.500 0.000 0.000
Zn 4e 0.762 0.171 0.228
Zn 4e 0.574 0.337 0.930
F 4e 0.165 0.523 0.354
F 4e 0.672 0.189 0.835
F 4e 0.189 0.591 0.101
F 4e 0.651 0.763 0.558
F 4e 0.479 0.601 0.241
F 4e 0.989 0.252 0.725
F 4e 0.668 0.261 0.082
F 2d 0.500 0.000 0.500
Cs has 8 or 10 F at 2.89–3.28 Å; Zn has 6 F at 1.95–2.16 Å.

The relaxation of Cs7Zn4F15 on the coarser k-mesh, printed by the script:
step   energy/eV  volume/Å³  force/(eV/Å)  pressure/GPa  cycles
   1  -669.23522   1012.494        0.1749        -1.304      11
   2  -669.37356     992.37        0.1784        -0.623      16
   3  -669.45226    970.569        0.0221         0.137      14
   4  -669.45401    973.572        0.0187        -0.008      15

VASP's OSZICAR for Cs7Zn4F15, on the final 3×2×2 k-mesh:
       N       E                     dE             d eps       ncg     rms          rms(c)
DAV:   1    -0.669580456157E+03   -0.66958E+03   -0.10739E+01  7110   0.204E+01    0.439E+00
DAV:   2    -0.669509836251E+03    0.70620E-01   -0.86535E-01  7245   0.162E+01    0.381E+00
DAV:   3    -0.669502477966E+03    0.73583E-02   -0.85118E-02  8640   0.224E+00    0.306E+00
DAV:   4    -0.669493469202E+03    0.90088E-02   -0.22861E-02  8085   0.154E+00    0.146E-01
DAV:   5    -0.669494054671E+03   -0.58547E-03   -0.88442E-03  8190   0.662E-01    0.103E-01
DAV:   6    -0.669493977212E+03    0.77459E-04   -0.61869E-04  7695   0.169E-01    0.381E-02
DAV:   7    -0.669493920879E+03    0.56333E-04   -0.15040E-05  4065   0.107E-01    0.219E-02
DAV:   8    -0.669493848048E+03    0.72831E-04   -0.91833E-05  5685   0.539E-02    0.120E-02
DAV:   9    -0.669493835815E+03    0.12233E-04   -0.23686E-05  3765   0.587E-02
   1 F= -.66949384E+03 E0= -.66949384E+03  d E =-.169379E-26

Cs7Ni4F15, as DFT relaxed it:
P21/c; a 7.799, b 10.748, c 11.366, α 90.0, β 93.3, γ 90.0
Cs 4e 0.497 0.680 0.525
Cs 4e 0.836 0.345 0.195
Cs 4e 0.331 0.996 0.668
Cs 2a 0.000 0.000 0.000
Ni 4e 0.258 0.172 0.232
Ni 4e 0.076 0.337 0.929
F 4e 0.667 0.525 0.353
F 4e 0.170 0.190 0.837
F 4e 0.689 0.592 0.103
F 4e 0.150 0.763 0.557
F 4e 0.980 0.601 0.239
F 4e 0.485 0.252 0.725
F 4e 0.167 0.262 0.084
F 2c 0.000 0.000 0.500
Cs has 8 or 10 F at 2.90–3.27 Å; Ni has 6 F at 1.95–2.08 Å.

The relaxation of Cs7Ni4F15 on the coarser k-mesh, printed by the script:
step   energy/eV  volume/Å³  force/(eV/Å)  pressure/GPa  cycles
   1   -691.9426   1001.695        0.1626        -1.922      24
   2   -692.1289    981.786        0.1568        -1.273      15
   3  -692.25872    952.616        0.0516        -0.111      14
   4  -692.26383    951.157        0.0166         0.095      14

VASP's OSZICAR for Cs7Ni4F15, on the final 3×2×2 k-mesh:
       N       E                     dE             d eps       ncg     rms          rms(c)
DAV:   1     0.119832176995E+05    0.11983E+05   -0.21574E+05 13890   0.309E+03
DAV:   2     0.312376226813E+04   -0.88595E+04   -0.82625E+04 14460   0.109E+03
DAV:   3     0.110122469745E+03   -0.30136E+04   -0.28320E+04 19185   0.793E+02
DAV:   4    -0.694639533406E+03   -0.80476E+03   -0.74290E+03 19080   0.481E+02
DAV:   5    -0.870664154146E+03   -0.17602E+03   -0.16976E+03 18855   0.347E+02
DAV:   6    -0.899105162049E+03   -0.28441E+02   -0.27339E+02 18540   0.113E+02    0.947E+01
DAV:   7    -0.702538754161E+03    0.19657E+03   -0.46364E+02 17940   0.275E+02    0.742E+01
DAV:   8    -0.710040311068E+03   -0.75016E+01   -0.20384E+02 16200   0.278E+02    0.808E+01
DAV:   9    -0.687140722743E+03    0.22900E+02   -0.65073E+01 17445   0.146E+02    0.222E+01
DAV:  10    -0.691135225447E+03   -0.39945E+01   -0.13871E+01 18555   0.487E+01    0.150E+01
DAV:  11    -0.691849712046E+03   -0.71449E+00   -0.88160E+00 18345   0.377E+01    0.832E+00
DAV:  12    -0.692146893080E+03   -0.29718E+00   -0.40780E+00 18840   0.120E+01    0.479E+00
DAV:  13    -0.692173388488E+03   -0.26495E-01   -0.65982E-01 18825   0.749E+00    0.295E+00
DAV:  14    -0.692291808165E+03   -0.11842E+00   -0.29095E-01 18390   0.985E+00    0.110E+00
DAV:  15    -0.692298351446E+03   -0.65433E-02   -0.59708E-02 19140   0.263E+00    0.948E-01
DAV:  16    -0.692301518018E+03   -0.31666E-02   -0.22638E-02 18270   0.223E+00    0.517E-01
DAV:  17    -0.692303672878E+03   -0.21549E-02   -0.65511E-03 18750   0.733E-01    0.295E-01
DAV:  18    -0.692304087083E+03   -0.41421E-03   -0.23160E-03 18345   0.853E-01    0.122E-01
DAV:  19    -0.692303935653E+03    0.15143E-03   -0.54355E-04 15795   0.515E-01    0.802E-02
DAV:  20    -0.692303873661E+03    0.61992E-04   -0.40833E-04 13890   0.325E-01    0.499E-02
DAV:  21    -0.692303830445E+03    0.43216E-04   -0.10218E-04 11355   0.137E-01    0.231E-02
DAV:  22    -0.692303836817E+03   -0.63721E-05   -0.89849E-05 10575   0.971E-02
   1 F= -.69230384E+03 E0= -.69230384E+03  d E =-.230632E-15  mag=    15.9999

Cs7Mg4F15, as DFT relaxed it:
P21/c; a 7.818, b 10.773, c 11.325, α 90.0, β 93.0, γ 90.0
Cs 4e 0.993 0.679 0.526
Cs 4e 0.333 0.346 0.198
Cs 4e 0.835 0.992 0.671
Cs 2b 0.500 0.000 0.000
Mg 4e 0.756 0.175 0.229
Mg 4e 0.576 0.339 0.934
F 4e 0.171 0.529 0.354
F 4e 0.670 0.192 0.839
F 4e 0.193 0.595 0.105
F 4e 0.646 0.764 0.555
F 4e 0.476 0.604 0.237
F 4e 0.981 0.250 0.725
F 4e 0.667 0.266 0.085
F 2d 0.500 0.000 0.500
Cs has 8 or 10 F at 2.90–3.31 Å; Mg has 6 F at 1.92–2.09 Å.

The relaxation of Cs7Mg4F15 on the coarser k-mesh, printed by the script:
step   energy/eV  volume/Å³  force/(eV/Å)  pressure/GPa  cycles
   1  -662.60449    988.947        0.1108        -1.406       8
   2  -662.72869    969.291        0.1115        -0.688      12
   3  -662.78087    952.483        0.0134          0.01      11

VASP's OSZICAR for Cs7Mg4F15, on the final 3×2×2 k-mesh:
       N       E                     dE             d eps       ncg     rms          rms(c)
DAV:   1    -0.662849652023E+03   -0.66285E+03   -0.93430E+00  4845   0.148E+01    0.462E+00
DAV:   2    -0.662830869018E+03    0.18783E-01   -0.28203E-01  5910   0.282E+00    0.363E+00
DAV:   3    -0.662818604939E+03    0.12264E-01   -0.88024E-02  5970   0.964E-01    0.123E+00
DAV:   4    -0.662817599070E+03    0.10059E-02   -0.27162E-02  5880   0.878E-01    0.612E-01
DAV:   5    -0.662817873555E+03   -0.27448E-03   -0.12029E-03  5835   0.150E-01    0.337E-01
DAV:   6    -0.662817613365E+03    0.26019E-03   -0.16911E-03  5550   0.213E-01    0.614E-02
DAV:   7    -0.662817649498E+03   -0.36133E-04   -0.10674E-04  5055   0.472E-02    0.368E-02
DAV:   8    -0.662817649849E+03   -0.35153E-06   -0.38841E-06  2640   0.149E-02
   1 F= -.66281765E+03 E0= -.66281765E+03  d E =-.151845E-16
